# Carrier masses: TlAgAs3AuO9, polymorph S49

The nominal charges in TlAgAs3AuO9 are Tl +1, Ag +1, As +5, Au +1 and O -2.

Band edges (VASP, r²SCAN without spin–orbit coupling; interpolated by BoltzTraP2)
| State | Share that it stands for at 300 K | k-points | Valence top (eV) | Conduction bottom (eV) | Gap (eV) | Fit's miss at held-out points (meV) |
| --- | --- | --- | --- | --- | --- | --- |
| S49 | 1.00 | 124 | 3.447 | 4.860 | 1.413 | 1.0 |

Effective masses at 300 K and a net doping of 10¹⁷ per cm³, in mₑ (BoltzTraP2; the conductivity mass is the harmonic mean of three perpendicular axes; k and [u v w], a lattice direction within 8°, refer to the cell that was run, which may be oblique and unlike the conventional one, and directions in round brackets are Cartesian in its frame; ± is the largest change with a tenth of the k-points left out)
| State | Carriers | Edge's character in the run that relaxed the cell | Edge at k | Valleys there, with spin | Band's width (eV) | Conductivity mass | Lightest | Heaviest | Density-of-states mass |
| --- | --- | --- | --- | --- | --- | --- | --- | --- | --- |
| S49 | holes | Au d 57%, O p 16%, Ag d 14% | (0, 0.5, 0) | 4 | 0.10 | 19.3 ± 0.1 | 13 along [−1 1 0] | over 30 along (−0.04, 0.00, 1.00) | 11 |
| S49 | electrons | As s 25%, O s 23%, O p 19%, Au d 13% | (0, 0, 0.5) | 2 | 0.80 | 0.685 ± 0.005 | 0.34 along [1 1 0] | 4.7 along (−0.01, 0.00, 1.00) | 0.93 |

The undoped crystal, with the gap for atoms at rest widened by 1.31 eV, as the dielectric-dependent hybrid of r²SCAN widens it
| State | T (K) | Gap (eV) | N_c (per cm³) | N_v (per cm³) | Carriers of each kind (per cm³) |
| --- | --- | --- | --- | --- | --- |
| S49 | 300 | 2.72 | 2.2×10¹⁹ | 8.7×10²⁰ | 0.0020 |
| S49 | 600 | 2.72 | 6.9×10¹⁹ | 1.4×10²¹ | 1.2×10⁹ |
| S49 | 900 | 2.72 | 1.3×10²⁰ | 1.7×10²¹ | 1.1×10¹³ |

The doped crystal at 300 K with one time between collisions (none for a conductivity mass over 3, and no Hall factor across an axis with such a mass)
| State | Carriers | Hall factor at 10¹⁷, for a field along the lightest, middle and heaviest axes |
| --- | --- | --- |
| S49 | electrons | none, none, 0.95 |

No mobility from the Boltzmann equation
For holes: The holes' conductivity mass is over 3 electron masses, so they would go only about an atomic spacing between collisions, and band transport doesn't describe them.
For electrons: It would need the static permittivity and the elastic constants of this cell from DFT.

Wall time and hardware
VASP, r²SCAN, the density and the bands at 124 k-points, with their fit; 60 atoms; 17862 s on 16 CPUs (AMD EPYC)
BoltzTraP2, four fits of the bands with their transport sums; 60 atoms; 13 s on 4 CPUs (AMD EPYC)
BoltzTraP2, one fit with the sums for the Hall factor; 60 atoms; 6 s on 16 CPUs (Intel Xeon @ 2.80GHz)
